# Self-consistent phonons for BaAuF5: Ba2AuF7

Its self-consistent runs, the preliminary ones and those for corrections included. Energies and band edges depend on the cutoff and k-points, and different programs and functionals share no zero. A gap that is reported also takes in k-points off these meshes
| Program | Functional | Cutoff (eV) | Cell | Å³/atom | k-points | Energy (eV) | Band edges on its mesh (eV) | Pressure (GPa) | Largest force (eV/Å) |
| --- | --- | --- | --- | --- | --- | --- | --- | --- | --- |
| Our DFT code | r2scan+rvv10 | 500 | Ba4Au4F20 | 15.973 | 10 | −92692.33239 | 3.9904 6.8508 | −0.308 | 0.0771 |
| Our DFT code | r2scan+rvv10 | 500 | Ba4Au4F20 | 15.905 | 10 | −92692.33877 | 4.0485 6.9368 | 0.001 | 0.0004 |
| Our DFT code | r2scan+rvv10 | 500 | Ba4Au4F20 | 15.905 | 30 | −92692.33883 | 4.0485 6.9331 | 0.001 | 0.0004 |
| Our DFT code | r2scan+rvv10 | 500 | Ba4Au4F20 | 15.905 | 8 | −92692.33887 | 4.0076 6.9693 | 0.001 | 0.0004 |
| Our DFT code | r2scan+rvv10 | 500 | Ba8Au8F40 | 16.572 | 4 | −185379.54225 | 4.3454 5.9484 | −0.357 | 4.9584 |
| Our DFT code | r2scan+rvv10 | 500 | Ba8Au8F40 | 16.572 | 4 | −185380.21638 | 4.2524 5.4555 | −0.505 | 4.8164 |
| Our DFT code | r2scan+rvv10 | 500 | Ba8Au8F40 | 16.572 | 4 | −185380.02566 | 3.9462 6.3471 | 1.716 | 3.4415 |
| Our DFT code | r2scan+rvv10 | 500 | Ba8Au8F40 | 16.572 | 4 | −185380.38260 | 4.0998 5.8851 | −0.568 | 2.9633 |
| Our DFT code | r2scan+rvv10 | 500 | Ba8Au8F40 | 16.572 | 4 | −185379.23975 | 4.0902 5.7259 | −0.694 | 3.3774 |
| Our DFT code | r2scan+rvv10 | 500 | Ba8Au8F40 | 16.572 | 4 | −185379.68272 | 3.9871 5.6633 | −0.916 | 3.1424 |
| Our DFT code | r2scan+rvv10 | 500 | Ba8Au8F40 | 16.572 | 4 | −185380.22110 | 4.0875 6.1474 | −0.569 | 4.2339 |
| Our DFT code | r2scan+rvv10 | 500 | Ba8Au8F40 | 16.572 | 4 | −185380.44153 | 4.0449 5.9051 | −0.482 | 4.2727 |
| Our DFT code | r2scan+rvv10 | 500 | Ba8Au8F40 | 16.572 | 4 | −185380.66858 | 3.9505 5.9825 | −0.937 | 4.6593 |
| Our DFT code | r2scan+rvv10 | 500 | Ba8Au8F40 | 16.572 | 4 | −185379.55787 | 3.8496 5.8495 | −1.181 | 4.2848 |
| Our DFT code | r2scan+rvv10 | 500 | Ba8Au8F40 | 16.572 | 4 | −185379.86735 | 3.7744 5.6409 | −1.536 | 2.8480 |
| Our DFT code | r2scan+rvv10 | 500 | Ba8Au8F40 | 16.572 | 4 | −185379.46043 | 3.8021 5.7628 | −0.940 | 5.8107 |
| Our DFT code | r2scan+rvv10 | 500 | Ba8Au8F40 | 16.572 | 4 | −185379.86768 | 4.0649 5.6050 | −2.326 | 3.6332 |
| Our DFT code | r2scan+rvv10 | 500 | Ba8Au8F40 | 16.572 | 4 | −185379.73630 | 4.1272 6.1424 | −0.120 | 4.8911 |
